# Powder patterns and thermal motion: K7Na7Tl7Ag7Hg8O18, polymorph S17

DFT here is VASP in r²SCAN+rVV10.

The nominal charges in K7Na7Tl7Ag7Hg8O18 are K +1, Na +1, Tl +1, Ag +1, Hg +1 and O -2.

Conventional cell of polymorph S17 at 300 K, from DFT's static cell and the learned potential's expansion by zero-point and thermal motion together
| Space group | a (Å) | b | c | α (°) | β | γ |
| --- | --- | --- | --- | --- | --- | --- |
| P1 | 8.957 | 11.113 | 11.313 | 72.5 | 82.7 | 80.6 |

Its highest X-ray peaks from 2θ = 3.1° to 70°, simulated for a wavelength of 1.5406 Å and lines 0.12° wide, each given by the reflection that adds the most at its top, and how far the learned potential's own cell would shift that
| h k l | d (Å) | 2θ (°) | Peak's height (highest = 100) | Shift in 2θ (°) |
| --- | --- | --- | --- | --- |
| 0 1 0 | 10.504 | 8.41 | 100 | 0.01 |
| 1 2 1 | 4.989 | 17.76 | 71 | 0.07 |
| 2 0 0 | 4.403 | 20.15 | 88 | −0.06 |
| 2 2 3 | 2.971 | 30.05 | 84 | 0.01 |
| 0 0 4 | 2.687 | 33.31 | 67 | 0.05 |
| 1 3 −2 | 2.544 | 35.25 | 72 | 0.13 |

Mean square displacements in S17 at 300 K, in the learned potential (Å²)
| O | Na | K | Ag | Hg | Tl |
| --- | --- | --- | --- | --- | --- |
| 0.0170 | 0.0173 | 0.0206 | 0.0198 | 0.0203 | 0.0142 |

Limits and warnings
Texture, absorption, anomalous scattering and diffuse scattering are left out.
Neutrons are strongly absorbed by natural Hg, and that absorption is left out.
In S17 46% of the rms force at 600 K isn't harmonic, so its values at that temperature and above are rough.
For Ag in S17 41% of the rms force isn't harmonic at 300 K, so that element's motion is rough from there.
No separate long-range electric term is added to the phonons, so the splitting of longitudinal from transverse optical modes is missing at Γ and rough near it.
